# More states and competing phases in DFT: KTlV6Ag2Au2O18

DFT here is VASP in r²SCAN+rVV10.

TlAu3O6, as DFT relaxed it:
C2/m; a 10.558, b 6.733, c 4.063, α 90.0, β 101.9, γ 90.0
Tl 2b 0.000 0.500 0.000
Au 4f 0.750 0.750 0.500
Au 2a 0.000 0.000 0.000
O 8j 0.127 0.783 0.062
O 4i 0.850 0.500 0.463
Tl has 8 O at 2.31–2.70 Å; Au has 4 O at 1.97–2.01 Å.

The relaxation of TlAu3O6 on the coarser k-mesh, printed by the script:
step   energy/eV  volume/Å³  force/(eV/Å)  pressure/GPa  cycles
   1  -239.28696    145.876        0.0952        -1.221       8
   2  -239.30989    142.957        0.1054        -0.227      10
   3  -239.33036    141.869        0.0892         -0.07      11
   4   -239.3402    141.072        0.0774         0.033      11
   5  -239.34136    141.156        0.0258         0.008      10
   6  -239.34175    141.315        0.0041        -0.044      10

VASP's OSZICAR for TlAu3O6, on the final 6×4×4 k-mesh:
       N       E                     dE             d eps       ncg     rms          rms(c)
DAV:   1    -0.239351158293E+03   -0.23935E+03   -0.23503E+00  8040   0.192E+01    0.767E+00
DAV:   2    -0.239340094762E+03    0.11064E-01   -0.13760E-01  8928   0.472E+00    0.442E+00
DAV:   3    -0.239341476527E+03   -0.13818E-02   -0.20084E-02  8712   0.222E+00    0.125E+00
DAV:   4    -0.239341379240E+03    0.97286E-04   -0.29935E-03  8720   0.853E-01    0.134E-01
DAV:   5    -0.239341204851E+03    0.17439E-03   -0.96241E-04  8760   0.438E-01    0.607E-02
DAV:   6    -0.239341213860E+03   -0.90093E-05   -0.98420E-05  8192   0.144E-01    0.380E-02
DAV:   7    -0.239341220703E+03   -0.68424E-05   -0.83960E-06  4848   0.557E-02    0.131E-02
DAV:   8    -0.239341221810E+03   -0.11077E-05   -0.44389E-06  4056   0.231E-02
   1 F= -.23934122E+03 E0= -.23934122E+03  d E =-.287271E-31

K2V8O21, as DFT relaxed it:
C2/m; a 14.910, b 3.549, c 14.722, α 90.0, β 91.2, γ 90.0
K 4i 0.973 0.500 0.688
V 4i 0.813 0.500 0.928
V 4i 0.910 0.000 0.077
V 4i 0.668 0.500 0.521
V 4i 0.811 0.000 0.272
O 4i 0.714 0.500 0.858
O 4i 0.708 0.000 0.528
O 4i 0.617 0.000 0.950
O 4i 0.543 0.500 0.823
O 4i 0.610 0.500 0.622
O 4i 0.715 0.000 0.316
O 4i 0.661 0.000 0.739
O 4i 0.593 0.500 0.441
O 4i 0.806 0.000 0.966
O 4i 0.610 0.000 0.144
O 2a 0.000 0.000 0.000
K has 9 O at 2.77–2.89 Å; V has 5 O at 1.58–2.09 Å, not counting any longer bonds.

The relaxation of K2V8O21 on the coarser k-mesh, printed by the script:
step   energy/eV  volume/Å³  force/(eV/Å)  pressure/GPa  cycles
   1  -342.81527    396.934        0.9175        -3.325      13
   2  -342.84935    389.041        0.9021        -1.998      13
   3  -342.91046    388.953        0.0906        -0.063      14
   4  -342.91127    389.422        0.0304         -0.03      14

VASP's OSZICAR for K2V8O21, on the final 7×3×2 k-mesh:
       N       E                     dE             d eps       ncg     rms          rms(c)
DAV:   1    -0.346505025817E+03   -0.34651E+03   -0.11089E+01 13152   0.463E+01    0.138E+01
DAV:   2    -0.347818955108E+03   -0.13139E+01   -0.17960E+01 13208   0.735E+01    0.209E+01
DAV:   3    -0.342953677043E+03    0.48653E+01   -0.64483E+00 13360   0.536E+01    0.209E+00
DAV:   4    -0.342962163173E+03   -0.84861E-02   -0.10253E+00 13816   0.689E+00    0.160E+00
DAV:   5    -0.342929049615E+03    0.33114E-01   -0.96738E-02 13296   0.443E+00    0.691E-01
DAV:   6    -0.342930922193E+03   -0.18726E-02   -0.28276E-02 13408   0.191E+00    0.541E-01
DAV:   7    -0.342929729172E+03    0.11930E-02   -0.75844E-03 13536   0.126E+00    0.342E-01
DAV:   8    -0.342929343975E+03    0.38520E-03   -0.19595E-03 13704   0.504E-01    0.210E-01
DAV:   9    -0.342929203793E+03    0.14018E-03   -0.90913E-04 13216   0.378E-01    0.953E-02
DAV:  10    -0.342929163665E+03    0.40128E-04   -0.30107E-04 12440   0.208E-01    0.454E-02
DAV:  11    -0.342929164488E+03   -0.82232E-06   -0.82541E-05 10400   0.951E-02
   1 F= -.34292916E+03 E0= -.34292916E+03  d E =-.294331E-32

TlV3O8, as DFT relaxed it:
P21/m; a 4.974, b 8.304, c 7.677, α 90.0, β 96.9, γ 90.0
Tl 2e 0.038 0.250 0.935
V 4f 0.440 0.947 0.688
V 2e 0.071 0.250 0.422
O 4f 0.885 0.402 0.262
O 4f 0.427 0.931 0.165
O 2e 0.131 0.750 0.432
O 4f 0.686 0.587 0.506
O 2e 0.414 0.250 0.239
Tl has 10 O at 2.79–3.30 Å; V has 5 O at 1.59–1.98 Å, not counting any longer bonds.

The relaxation of TlV3O8 on the coarser k-mesh, printed by the script:
step   energy/eV  volume/Å³  force/(eV/Å)  pressure/GPa  cycles
   1  -349.24377    325.617        0.8775        -3.103      11
   2  -349.27264    319.137         0.893        -2.664      14
   3   -349.3371    312.127         0.086         0.453      14
   4  -349.34483    315.298        0.0405        -0.002      16
   5  -349.34488    314.765         0.007        -0.048      13

VASP's OSZICAR for TlV3O8, on the final 5×3×3 k-mesh:
       N       E                     dE             d eps       ncg     rms          rms(c)
DAV:   1    -0.349431813986E+03   -0.34943E+03   -0.50467E+00  7608   0.230E+01    0.280E+00
DAV:   2    -0.349485974952E+03   -0.54161E-01   -0.81185E-01  7880   0.166E+01    0.355E+00
DAV:   3    -0.349345211442E+03    0.14076E+00   -0.20004E-01  7856   0.972E+00    0.107E+00
DAV:   4    -0.349348349107E+03   -0.31377E-02   -0.89565E-02  8240   0.223E+00    0.413E-01
DAV:   5    -0.349347556201E+03    0.79291E-03   -0.10700E-02  8088   0.158E+00    0.266E-01
DAV:   6    -0.349347140393E+03    0.41581E-03   -0.19489E-03  7864   0.824E-01    0.157E-01
DAV:   7    -0.349347209976E+03   -0.69583E-04   -0.86418E-04  8264   0.334E-01    0.515E-02
DAV:   8    -0.349347183735E+03    0.26241E-04   -0.12007E-04  6880   0.139E-01    0.166E-02
DAV:   9    -0.349347183495E+03    0.24010E-06   -0.57188E-05  6472   0.603E-02
   1 F= -.34934718E+03 E0= -.34934718E+03  d E =-.261782E-13
